# Searches of neighbouring compositions: KRb4Mg9Au4H27

DFT here is VASP in r²SCAN+rVV10. “The potential” is a learned interatomic potential.

KH2Au, as DFT relaxed it:
Cmcm; a 8.603, b 6.982, c 8.751, α 90.0, β 90.0, γ 90.0
K 8e 0.739 0.000 0.000
H 8f 0.500 0.732 0.939
H 8g 0.692 0.261 0.750
Au 4c 0.500 0.729 0.750
Au 4c 0.500 0.266 0.750
K has 8 H at 2.82–2.88 Å; Au has 2 H at 1.65 Å.

The relaxation of KH2Au on the coarser k-mesh, printed by the script:
step   energy/eV  volume/Å³  force/(eV/Å)  pressure/GPa  cycles
   1  -262.32031    264.118        0.1285          0.13       7
   2  -262.31723    258.868        0.1337         0.483      13
   3  -262.32753     262.82        0.0092        -0.065      13

VASP's OSZICAR for KH2Au, on the final 4×4×3 k-mesh:
       N       E                     dE             d eps       ncg     rms          rms(c)
DAV:   1    -0.262382549267E+03   -0.26238E+03   -0.22678E+00  3072   0.133E+01    0.565E+00
DAV:   2    -0.262372525328E+03    0.10024E-01   -0.14406E-01  4168   0.374E+00    0.402E+00
DAV:   3    -0.262372246321E+03    0.27901E-03   -0.34097E-02  4128   0.137E+00    0.103E+00
DAV:   4    -0.262371400017E+03    0.84630E-03   -0.49657E-03  4120   0.856E-01    0.398E-01
DAV:   5    -0.262371339868E+03    0.60150E-04   -0.61847E-04  4088   0.190E-01    0.171E-01
DAV:   6    -0.262371371909E+03   -0.32041E-04   -0.60924E-05  3176   0.685E-02    0.174E-02
DAV:   7    -0.262371365687E+03    0.62218E-05   -0.15740E-05  2288   0.540E-02    0.681E-03
DAV:   8    -0.262371367216E+03   -0.15288E-05   -0.17484E-05  2416   0.231E-02
   1 F= -.26237137E+03 E0= -.26237137E+03  d E =-.198348E-11

Rb2H3Au, as DFT relaxed it:
P-1; a 5.832, b 9.182, c 10.491, α 102.7, β 95.1, γ 90.0
Rb 2i 0.208 0.041 0.148
Rb 2i 0.207 0.533 0.148
Rb 2i 0.262 0.895 0.586
Rb 2i 0.268 0.397 0.581
H 2i 0.309 0.040 0.876
H 2i 0.092 0.745 0.979
H 2i 0.493 0.693 0.773
H 2i 0.309 0.398 0.873
H 2i 0.763 0.899 0.580
H 2i 0.230 0.608 0.417
Au 2i 0.300 0.720 0.880
Au 2i 0.313 0.220 0.878
Rb has 6 or 7 H at 2.75–3.20 Å; Au has 2 H at 1.64–1.65 Å.

The relaxation of Rb2H3Au on the coarser k-mesh, printed by the script:
step   energy/eV  volume/Å³  force/(eV/Å)  pressure/GPa  cycles
   1  -371.99578    542.733        0.0821           0.2      17
   2  -371.99458    553.659        0.0799        -0.085      17
   3  -372.00422    547.296        0.0368         0.096      23
   4  -371.96355     560.34        0.1655        -0.444      17
   5  -372.00223    551.847        0.0241        -0.163      25
   6  -372.00375    549.415        0.0115        -0.098      29
   7  -372.00318    545.766         0.023         0.024      19

VASP's OSZICAR for Rb2H3Au, on the final 4×3×3 k-mesh:
       N       E                     dE             d eps       ncg     rms          rms(c)
DAV:   1    -0.372140619781E+03   -0.37214E+03   -0.51929E+00  6232   0.172E+01    0.322E+01
DAV:   2    -0.372131756749E+03    0.88630E-02   -0.79955E-01  7624   0.503E+00    0.277E+01
DAV:   3    -0.372231096960E+03   -0.99340E-01   -0.13593E+00  7008   0.478E+00    0.762E+01
DAV:   4    -0.372055823354E+03    0.17527E+00   -0.73931E-01  7208   0.450E+00    0.121E+01
DAV:   5    -0.372073515167E+03   -0.17692E-01   -0.25071E-01  7600   0.159E+00    0.406E+00
DAV:   6    -0.372074572615E+03   -0.10574E-02   -0.37484E-02  8264   0.911E-01    0.579E+00
DAV:   7    -0.372074007600E+03    0.56502E-03   -0.38197E-03  7776   0.346E-01    0.415E+00
DAV:   8    -0.372073428775E+03    0.57882E-03   -0.17047E-03  8040   0.196E-01    0.901E-01
DAV:   9    -0.372073289160E+03    0.13962E-03   -0.31959E-03  6904   0.195E-01    0.439E+00
DAV:  10    -0.372072882105E+03    0.40705E-03   -0.10541E-03  6704   0.153E-01    0.244E+00
DAV:  11    -0.372072816613E+03    0.65492E-04   -0.11913E-03  6840   0.814E-02    0.245E-01
DAV:  12    -0.372072838812E+03   -0.22199E-04   -0.20315E-04  5104   0.620E-02    0.573E-01
DAV:  13    -0.372072844938E+03   -0.61256E-05   -0.63100E-05  4632   0.356E-02
   1 F= -.37207284E+03 E0= -.37207284E+03  d E =-.704077E-16

RbH4Au, as DFT relaxed it:
Pc; a 6.677, b 6.744, c 9.485, α 90.0, β 115.8, γ 90.0
Rb 2a 0.000 0.855 0.792
Rb 2a 0.500 0.344 0.792
H 2a 0.045 0.296 0.833
H 2a 0.958 0.540 0.039
H 2a 0.954 0.704 0.250
H 2a 0.042 0.539 0.544
H 2a 0.570 0.671 0.617
H 2a 0.430 0.329 0.466
H 2a 0.221 0.984 0.115
H 2a 0.779 0.016 0.969
Au 2a 0.401 0.847 0.619
Au 2a 0.599 0.153 0.464
Rb has 10 or 12 H at 2.89–3.45 Å; Au has 2 H at 1.64 Å; H–H contacts of 0.76 Å.

The relaxation of RbH4Au on the coarser k-mesh, printed by the script:
step   energy/eV  volume/Å³  force/(eV/Å)  pressure/GPa  cycles
   1  -320.19586    387.005         0.136         0.073      12
   2  -320.19358    379.314        0.1333          0.36      20
   3  -320.20265    384.145        0.0645        -0.075      17
   4  -320.18953    383.928        0.2993        -0.296      17
   5  -320.20468    384.545        0.0781        -0.048      19
   6  -320.20409    384.691        0.0434        -0.072      18
   7  -320.20494    384.629        0.0151        -0.065      16

VASP's OSZICAR for RbH4Au, on the final 4×4×3 k-mesh:
       N       E                     dE             d eps       ncg     rms          rms(c)
DAV:   1    -0.320266920818E+03   -0.32027E+03   -0.47230E+00  7640   0.199E+01    0.491E+01
DAV:   2    -0.320239980960E+03    0.26940E-01   -0.50991E-01  9448   0.586E+00    0.342E+01
DAV:   3    -0.320240687646E+03   -0.70669E-03   -0.35808E-01  9040   0.291E+00    0.366E+01
DAV:   4    -0.320210443015E+03    0.30245E-01   -0.16210E-01  8584   0.193E+00    0.623E+00
DAV:   5    -0.320216144785E+03   -0.57018E-02   -0.64716E-02  9504   0.814E-01    0.553E+00
DAV:   6    -0.320215988889E+03    0.15590E-03   -0.56910E-03  8328   0.426E-01    0.212E+00
DAV:   7    -0.320216068970E+03   -0.80081E-04   -0.16131E-03  9488   0.173E-01    0.442E-01
DAV:   8    -0.320216086443E+03   -0.17473E-04   -0.24456E-04  6272   0.961E-02    0.271E-01
DAV:   9    -0.320216086718E+03   -0.27424E-06   -0.56624E-05  5448   0.547E-02
   1 F= -.32021609E+03 E0= -.32021609E+03  d E =-.645965E-34

Rb2MgH5Au, as DFT relaxed it:
Pmc21; a 3.966, b 12.231, c 6.067, α 90.0, β 90.0, γ 90.0
Rb 2b 0.500 0.131 0.927
Rb 2b 0.500 0.626 0.021
Mg 2a 0.000 0.892 0.947
H 2a 0.000 0.222 0.651
H 2a 0.000 0.256 0.207
H 2b 0.500 0.112 0.421
H 2a 0.000 0.464 0.862
H 2a 0.000 0.990 0.681
Au 2a 0.000 0.360 0.032
Rb has 9 or 11 H at 2.82–3.26 Å; Mg has 5 H at 1.86–2.02 Å; Au has 2 H at 1.64–1.66 Å.

The relaxation of Rb2MgH5Au on the coarser k-mesh, printed by the script:
step   energy/eV  volume/Å³  force/(eV/Å)  pressure/GPa  cycles
   1  -209.89862    293.654        0.1195         0.218      12
   2  -209.88904    287.819        0.1252         0.683      17
   3  -209.90595    294.275        0.0134         -0.07      16

VASP's OSZICAR for Rb2MgH5Au, on the final 6×4×2 k-mesh:
       N       E                     dE             d eps       ncg     rms          rms(c)
DAV:   1    -0.209969249639E+03   -0.20997E+03   -0.30263E+00  4680   0.153E+01    0.145E+01
DAV:   2    -0.209952339837E+03    0.16910E-01   -0.60216E-01  5500   0.446E+00    0.140E+01
DAV:   3    -0.209932314001E+03    0.20026E-01   -0.98882E-02  6344   0.193E+00    0.105E+01
DAV:   4    -0.209925121421E+03    0.71926E-02   -0.25158E-02  6220   0.103E+00    0.549E+00
DAV:   5    -0.209915619799E+03    0.95016E-02   -0.24899E-02  6080   0.118E+00    0.551E+00
DAV:   6    -0.209916052056E+03   -0.43226E-03   -0.92510E-03  4964   0.525E-01    0.164E+00
DAV:   7    -0.209916052783E+03   -0.72705E-06   -0.73927E-03  6376   0.454E-01    0.515E+00
DAV:   8    -0.209915363874E+03    0.68891E-03   -0.20308E-03  6168   0.364E-01    0.140E+00
DAV:   9    -0.209915386349E+03   -0.22475E-04   -0.14300E-03  6360   0.168E-01    0.134E+00
DAV:  10    -0.209915316797E+03    0.69553E-04   -0.38077E-04  5288   0.126E-01    0.978E-02
DAV:  11    -0.209915321593E+03   -0.47965E-05   -0.11414E-04  5496   0.534E-02    0.418E-01
DAV:  12    -0.209915320766E+03    0.82688E-06   -0.16836E-05  3552   0.326E-02
   1 F= -.20991532E+03 E0= -.20991532E+03  d E =-.101851E-93

RbH2Au, as DFT relaxed it:
I4/mcm; a 6.324, b 6.324, c 7.445, α 90.0, β 90.0, γ 90.0
Rb 4a 0.000 0.000 0.750
H 8h 0.684 0.184 0.000
Au 4d 0.500 0.000 0.000
Rb has 8 H at 2.97 Å; Au has 2 H at 1.65 Å.

The relaxation of RbH2Au on the coarser k-mesh, printed by the script:
step   energy/eV  volume/Å³  force/(eV/Å)  pressure/GPa  cycles
   1  -146.59867    149.181        0.0182        -0.039      11
   2  -146.59584    146.216        0.0211         0.357      12
   3  -146.59871    148.867        0.0001        -0.039      13

VASP's OSZICAR for RbH2Au, on the final 5×5×5 k-mesh:
       N       E                     dE             d eps       ncg     rms          rms(c)
DAV:   1    -0.146601455324E+03   -0.14660E+03   -0.17165E+00  2624   0.188E+01    0.195E+01
DAV:   2    -0.146605050683E+03   -0.35954E-02   -0.17392E-01  2936   0.375E+00    0.161E+01
DAV:   3    -0.146621430376E+03   -0.16380E-01   -0.21865E-01  2912   0.266E+00    0.411E+01
DAV:   4    -0.146595387974E+03    0.26042E-01   -0.16490E-01  2720   0.203E+00    0.318E+00
DAV:   5    -0.146598237249E+03   -0.28493E-02   -0.23304E-02  3040   0.639E-01    0.575E-01
DAV:   6    -0.146598726270E+03   -0.48902E-03   -0.49582E-03  2816   0.288E-01    0.162E+00
DAV:   7    -0.146598746548E+03   -0.20278E-04   -0.66737E-04  2680   0.105E-01    0.140E+00
DAV:   8    -0.146598716013E+03    0.30535E-04   -0.12069E-04  2496   0.471E-02    0.581E-01
DAV:   9    -0.146598716269E+03   -0.25687E-06   -0.42659E-05  2624   0.258E-02    0.328E-02
DAV:  10    -0.146598714784E+03    0.14855E-05   -0.74593E-06  1928   0.163E-02
   1 F= -.14659871E+03 E0= -.14659871E+03  d E =-.117390E-19

RbH3Au, as DFT relaxed it:
I4/mmm; a 6.013, b 6.013, c 8.609, α 90.0, β 90.0, γ 90.0
Rb 4d 0.000 0.500 0.750
H 8h 0.194 0.194 0.000
H 4e 0.500 0.500 0.808
Au 2a 0.000 0.000 0.000
Au 2b 0.500 0.500 0.000
Rb has 12 H at 3.05–3.06 Å; Au has 2 or 4 H at 1.65 Å.

The relaxation of RbH3Au on the coarser k-mesh, printed by the script:
step   energy/eV  volume/Å³  force/(eV/Å)  pressure/GPa  cycles
   1  -153.42368     154.83        0.0548        -0.097      12
   2  -153.42206    157.947         0.054        -0.486      12
   3  -153.42618    155.629        0.0063        -0.132      10

VASP's OSZICAR for RbH3Au, on the final 5×5×6 k-mesh:
       N       E                     dE             d eps       ncg     rms          rms(c)
DAV:   1    -0.153439884089E+03   -0.15344E+03   -0.18999E+00  7648   0.198E+01    0.263E+01
DAV:   2    -0.153434794054E+03    0.50900E-02   -0.21290E-01  7896   0.498E+00    0.188E+01
DAV:   3    -0.153438928883E+03   -0.41348E-02   -0.15452E-01  8080   0.272E+00    0.243E+01
DAV:   4    -0.153425763067E+03    0.13166E-01   -0.70124E-02  7664   0.168E+00    0.277E+00
DAV:   5    -0.153427563341E+03   -0.18003E-02   -0.17627E-02  8712   0.551E-01    0.733E-01
DAV:   6    -0.153427876725E+03   -0.31338E-03   -0.24788E-03  7592   0.231E-01    0.628E-01
DAV:   7    -0.153427912307E+03   -0.35582E-04   -0.36615E-04  7816   0.824E-02    0.651E-01
DAV:   8    -0.153427912312E+03   -0.49185E-08   -0.80767E-05  6272   0.403E-02    0.165E-02
DAV:   9    -0.153427912403E+03   -0.90538E-07   -0.94337E-06  4304   0.231E-02
   1 F= -.15342791E+03 E0= -.15342791E+03  d E =-.156592E-13

KH3Au, as DFT relaxed it:
I4/mmm; a 5.754, b 5.754, c 8.351, α 90.0, β 90.0, γ 90.0
K 4d 0.500 0.000 0.750
H 8h 0.796 0.204 0.000
H 4e 0.500 0.500 0.801
Au 2a 0.000 0.000 0.000
Au 2b 0.500 0.500 0.000
K has 12 H at 2.91–2.94 Å; Au has 2 or 4 H at 1.66 Å.

The relaxation of KH3Au on the coarser k-mesh, printed by the script:
step   energy/eV  volume/Å³  force/(eV/Å)  pressure/GPa  cycles
   1  -137.94367    136.872         0.154        -0.314       8
   2  -137.94475    139.627        0.1437        -0.731      13
   3   -137.9527    138.249        0.0458         0.068      10
   4  -137.95324    138.246        0.0041        -0.034       9

VASP's OSZICAR for KH3Au, on the final 5×5×6 k-mesh:
       N       E                     dE             d eps       ncg     rms          rms(c)
DAV:   1    -0.137970843368E+03   -0.13797E+03   -0.13051E+00  6340   0.126E+01    0.397E+00
DAV:   2    -0.137958713321E+03    0.12130E-01   -0.69571E-02  7948   0.402E+00    0.276E+00
DAV:   3    -0.137959729022E+03   -0.10157E-02   -0.19032E-02  7586   0.127E+00    0.702E-01
DAV:   4    -0.137959205825E+03    0.52320E-03   -0.46267E-03  7504   0.105E+00    0.109E-01
DAV:   5    -0.137959199144E+03    0.66810E-05   -0.37961E-04  7082   0.291E-01    0.331E-02
DAV:   6    -0.137959208098E+03   -0.89541E-05   -0.30221E-05  6640   0.566E-02    0.228E-02
DAV:   7    -0.137959212067E+03   -0.39697E-05   -0.45850E-06  4328   0.435E-02    0.814E-03
DAV:   8    -0.137959212021E+03    0.45937E-07   -0.18128E-06  3632   0.321E-02
   1 F= -.13795921E+03 E0= -.13795921E+03  d E =-.488321E-63

KAu5, as DFT relaxed it:
P6/mmm; a 5.648, b 5.648, c 4.544, α 90.0, β 90.0, γ 120.0
K 1a 0.000 0.000 0.000
Au 2c 0.667 0.333 0.000
Au 3g 0.500 0.000 0.500
K has 20 neighbours at 3.26–4.54 Å; Au has 9 or 12 neighbours at 2.80–3.62 Å.

The relaxation of KAu5 on the coarser k-mesh, printed by the script:
step   energy/eV  volume/Å³  force/(eV/Å)  pressure/GPa  cycles
   1  -256.52663     129.57             0        -2.401       8
   2  -256.56408    125.553             0         0.082      12
   3  -256.56445    125.505             0         0.038      10

VASP's OSZICAR for KAu5, on the final 7×7×7 k-mesh:
       N       E                     dE             d eps       ncg     rms          rms(c)
DAV:   1    -0.256634892910E+03   -0.25663E+03   -0.20440E+00  7664   0.125E+01    0.737E+00
DAV:   2    -0.256565216533E+03    0.69676E-01   -0.16693E-01  9840   0.509E+00    0.558E+00
DAV:   3    -0.256564051695E+03    0.11648E-02   -0.34916E-02  8816   0.143E+00    0.147E+00
DAV:   4    -0.256562888707E+03    0.11630E-02   -0.60355E-03  8992   0.104E+00    0.137E-01
DAV:   5    -0.256562929962E+03   -0.41255E-04   -0.24166E-04  8992   0.206E-01    0.793E-02
DAV:   6    -0.256562957566E+03   -0.27604E-04   -0.24305E-05  8384   0.617E-02    0.178E-02
DAV:   7    -0.256562956346E+03    0.12201E-05   -0.15017E-06  4144   0.298E-02
   1 F= -.25656296E+03 E0= -.25655759E+03  d E =-.107338E-01

KH, as DFT relaxed it:
Fm-3m; a 5.613, b 5.613, c 5.613, α 90.0, β 90.0, γ 90.0
K 4a 0.000 0.000 0.000
H 4b 0.500 0.000 0.000
K has 6 H at 2.81 Å.

The relaxation of KH on the coarser k-mesh, printed by the script:
step  energy/eV  volume/Å³  force/(eV/Å)  pressure/GPa  cycles
   1  -12.18618     45.631             0        -0.466       8
   2   -12.1879     44.725             0        -0.185      10
   3  -12.18816     44.213             0        -0.011       9

VASP's OSZICAR for KH, on the final 7×7×7 k-mesh:
       N       E                     dE             d eps       ncg     rms          rms(c)
DAV:   1    -0.121873956293E+02   -0.12187E+02   -0.19892E-01  1456   0.167E+00    0.543E-01
DAV:   2    -0.121876512973E+02   -0.25567E-03   -0.18385E-03  1664   0.176E-01    0.300E-01
DAV:   3    -0.121880633789E+02   -0.41208E-03   -0.37998E-04  1632   0.648E-02    0.170E-01
DAV:   4    -0.121880994342E+02   -0.36055E-04   -0.13087E-05  1680   0.161E-02    0.582E-02
DAV:   5    -0.121881158400E+02   -0.16406E-04   -0.13148E-05  1488   0.135E-02    0.690E-03
DAV:   6    -0.121881155938E+02    0.24618E-06   -0.40510E-07  1696   0.228E-03
   1 F= -.12188116E+02 E0= -.12188116E+02  d E =-.513627E-35

RbH, as DFT relaxed it:
Fm-3m; a 5.955, b 5.955, c 5.955, α 90.0, β 90.0, γ 90.0
Rb 4b 0.500 0.000 0.000
H 4a 0.000 0.000 0.000
Rb has 6 H at 2.98 Å.

The relaxation of RbH on the coarser k-mesh, printed by the script:
step  energy/eV  volume/Å³  force/(eV/Å)  pressure/GPa  cycles
   1  -19.82947     54.221             0        -0.342       7
   2  -19.83082     53.143             0        -0.102      11
   3   -19.8309     52.795             0         -0.02      10

VASP's OSZICAR for RbH, on the final 7×7×7 k-mesh:
       N       E                     dE             d eps       ncg     rms          rms(c)
DAV:   1    -0.198299665494E+02   -0.19830E+02   -0.23720E-01  1328   0.146E+00    0.726E+00
DAV:   2    -0.198305303693E+02   -0.56382E-03   -0.28124E-02  1984   0.461E-01    0.305E+00
DAV:   3    -0.198308704134E+02   -0.34004E-03   -0.82600E-03  1888   0.212E-01    0.361E+00
DAV:   4    -0.198311683166E+02   -0.29790E-03   -0.75408E-03  1952   0.165E-01    0.445E+00
DAV:   5    -0.198307889437E+02    0.37937E-03   -0.36602E-03  1968   0.142E-01    0.109E-01
DAV:   6    -0.198308037908E+02   -0.14847E-04   -0.12702E-05  2048   0.128E-02    0.103E-01
DAV:   7    -0.198308031910E+02    0.59975E-06   -0.81600E-07  1872   0.219E-03
   1 F= -.19830803E+02 E0= -.19830803E+02  d E =-.141751E-44

H, as DFT relaxed it:
I4/mmm; a 3.259, b 3.259, c 4.377, α 90.0, β 90.0, γ 90.0
H 4e 0.000 0.000 0.915
H–H contacts of 0.74 Å.

The relaxation of H on the coarser k-mesh, printed by the script:
step  energy/eV  volume/Å³  force/(eV/Å)  pressure/GPa  cycles
   1   -6.82099     34.557         0.032         -0.14       6
   2   -6.82119      33.87        0.0397        -0.134       6
   3   -6.82227     30.466        0.0217        -0.165       7
   4   -6.82317     26.447        0.0474        -0.107       7
   5   -6.82291     23.083        0.0153        -0.062       7
   6   -6.82331     23.448         0.062         -0.21       7
   7    -6.8239     23.704        0.0618        -0.221       7
   8   -6.82457     23.998        0.0832        -0.002       7
   9   -6.82453     23.014        0.0887         0.046       7
  10   -6.82455     22.412        0.0557         0.019       7
  11   -6.82479     22.331        0.0731          0.05       7
  12    -6.8253       22.6         0.022        -0.061       7
  13   -6.82558     22.986        0.0353        -0.061       7
  14   -6.82573     23.313        0.0418        -0.207       7
  15   -6.82569     23.245        0.0017        -0.133       7

VASP's OSZICAR for H, on the final 13×13×14 k-mesh:
       N       E                     dE             d eps       ncg     rms          rms(c)
DAV:   1    -0.682544084327E+01   -0.68254E+01   -0.38285E-02 18116   0.843E-01    0.783E-02
DAV:   2    -0.682555806311E+01   -0.11722E-03   -0.34638E-04 23470   0.702E-02    0.542E-02
DAV:   3    -0.682563466318E+01   -0.76600E-04   -0.16137E-04 18764   0.566E-02    0.111E-02
DAV:   4    -0.682563149611E+01    0.31671E-05   -0.13555E-05 18746   0.160E-02    0.622E-03
DAV:   5    -0.682563345421E+01   -0.19581E-05   -0.34416E-06 20342   0.898E-03    0.998E-04
DAV:   6    -0.682563343802E+01    0.16186E-07   -0.69192E-08 20876   0.119E-03
   1 F= -.68256334E+01 E0= -.68256334E+01  d E =-.284587E-10

RbAu5, as DFT relaxed it:
P6/mmm; a 5.701, b 5.701, c 4.570, α 90.0, β 90.0, γ 120.0
Rb 1a 0.000 0.000 0.000
Au 2c 0.667 0.333 0.000
Au 3g 0.500 0.000 0.500
Rb has 20 neighbours at 3.29–4.57 Å; Au has 9 or 12 neighbours at 2.82–3.65 Å.

The relaxation of RbAu5 on the coarser k-mesh, printed by the script:
step   energy/eV  volume/Å³  force/(eV/Å)  pressure/GPa  cycles
   1   -263.9535    134.311             0         -2.45      10
   2  -263.99879    131.637             0         -1.02      15
   3  -264.05844    126.387             0          1.94      14
   4  -264.07129    127.903             0         0.682      17
   5  -264.07569    128.468             0         0.069      14
   6  -264.07602    128.629             0         -0.01      27

VASP's OSZICAR for RbAu5, on the final 7×7×7 k-mesh:
       N       E                     dE             d eps       ncg     rms          rms(c)
DAV:   1    -0.264143240043E+03   -0.26414E+03   -0.23065E+00  8208   0.163E+01    0.129E+01
DAV:   2    -0.264083658177E+03    0.59582E-01   -0.25219E-01  9952   0.851E+00    0.105E+01
DAV:   3    -0.264085014788E+03   -0.13566E-02   -0.65304E-02  9424   0.194E+00    0.142E+00
DAV:   4    -0.264084043391E+03    0.97140E-03   -0.71411E-03  9680   0.838E-01    0.491E-01
DAV:   5    -0.264084108822E+03   -0.65431E-04   -0.92746E-04  9968   0.293E-01    0.154E-01
DAV:   6    -0.264084143320E+03   -0.34499E-04   -0.98097E-05  9984   0.954E-02    0.167E-01
DAV:   7    -0.264084145413E+03   -0.20924E-05   -0.13554E-05  8192   0.251E-02    0.113E-01
DAV:   8    -0.264084147097E+03   -0.16845E-05   -0.43036E-06  6576   0.187E-02
   1 F= -.26408415E+03 E0= -.26407863E+03  d E =-.110354E-01

The lowest states of the two searches for RbH2Au, in the potential:
group   atoms  Å³/atom  meV/atom
Cmcm       16    18.66       0.0
Cmcm       16    18.65       0.0
I4/mcm      8    18.67       0.0
I4/mcm      8    18.68       0.0
Cmcm       16    18.60       0.0
Cmcm       16    18.57       0.0
P4/mbm      8    18.72       1.1
P4/mbm      8    18.72       1.1
P3121      12    18.79       2.2
P3121      12    18.79       2.2
C2/c       16    18.82       3.2
P-1        24    18.83       3.3

The lowest of them:
Cmcm; a 8.931, b 7.485, c 8.930, α 90.0, β 90.0, γ 90.0
Rb 8e 0.742 0.000 0.500
H 8g 0.316 0.258 0.250
H 8f 0.500 0.737 0.066
Au 4c 0.500 0.736 0.250
Au 4c 0.500 0.260 0.250
Rb has 8 H at 2.95–3.00 Å; Au has 2 H at 1.64 Å.

The lowest states of the two searches for KH2Au, in the potential:
group   atoms  Å³/atom  meV/atom
Cmcm       16    16.51       0.0
I4/mcm      8    16.52       0.1
I4/mcm      8    16.54       0.1
P4/mbm     24    16.53       0.8
I4/mcm     24    16.56       1.5
P4/mbm      8    16.59       2.2
P4/mbm      8    16.59       2.2
P3121      12    16.86       2.3
P3221      12    16.86       2.3
C2/c       16    16.82       3.9
C2/c       24    16.92       4.6
P2/m       20    16.62       5.9

The lowest of them:
Cmcm; a 8.674, b 7.027, c 8.667, α 90.0, β 90.0, γ 90.0
K 8e 0.740 0.000 0.000
H 8f 0.500 0.733 0.940
H 8g 0.690 0.262 0.750
Au 4c 0.500 0.731 0.750
Au 4c 0.500 0.265 0.750
K has 8 H at 2.81–2.87 Å; Au has 2 H at 1.64 Å.

The lowest states of the two searches for RbH3Au, in the potential:
group   atoms  Å³/atom  meV/atom
P-1        20    17.21       0.0
Cm         20    17.30       0.6
P1         20    17.30       1.1
I4/mmm     10    15.68       1.2
I4/mmm     10    15.68       1.2
C2         20    18.65       1.6
P-1        20    18.98       2.1
P1         20    18.88       3.1
Cmc21      20    15.71       3.2
P1         20    18.04       3.3
P21        20    18.76       4.1
P1         20    17.41       4.4

The lowest of them:
P1; a 5.703, b 7.751, c 8.254, α 90.0, β 109.4, γ 90.0
Rb 0.521 0.700 0.042
Rb 0.475 0.200 0.957
Rb 0.725 0.200 0.460
Rb 0.272 0.700 0.539
H 0.182 0.915 0.789
H 0.814 0.415 0.209
H 0.607 0.482 0.784
H 0.390 0.982 0.216
H 0.390 0.418 0.216
H 0.607 0.918 0.783
H 0.814 0.986 0.209
H 0.182 0.485 0.790
H 0.711 0.651 0.412
H 0.286 0.153 0.585
H 0.287 0.249 0.586
H 0.713 0.748 0.415
Au 0.100 0.412 0.207
Au 0.897 0.912 0.792
Au 0.099 0.989 0.207
Au 0.897 0.488 0.793
Rb has 8 or 10 H at 2.83–3.04 Å; Au has 2 H at 1.63 Å; H–H contacts of 0.75 Å.

The lowest states of the two searches for RbH4Au, in the potential:
group  atoms  Å³/atom  meV/atom
P2/c      24    16.12       0.0
Pc        24    16.12       0.0
Cmcm      12    16.41       0.6
Cmcm      12    16.41       0.6
P-1       24    16.68       0.6
Pnma      24    16.31       1.7
Pnma      24    16.31       1.7
Cmcm      24    16.18       3.9
C2/m      12    16.87       4.8
C2/m      12    16.87       4.8
P-1       24    16.44       5.0
P-1       24    16.43       5.0

The lowest of them:
P1; a 6.708, b 6.745, c 8.961, α 90.0, β 72.7, γ 89.9
Rb 0.209 0.863 0.791
Rb 0.709 0.137 0.291
Rb 0.708 0.345 0.791
Rb 0.209 0.655 0.292
H 0.210 0.306 0.834
H 0.919 0.539 0.039
H 0.419 0.460 0.540
H 0.710 0.694 0.333
H 0.704 0.694 0.251
H 0.497 0.538 0.545
H 0.997 0.462 0.045
H 0.204 0.307 0.751
H 0.957 0.673 0.620
H 0.960 0.326 0.463
H 0.461 0.674 0.963
H 0.457 0.326 0.120
H 0.109 0.987 0.115
H 0.808 0.013 0.968
H 0.308 0.987 0.468
H 0.609 0.013 0.615
Au 0.785 0.846 0.620
Au 0.132 0.153 0.463
Au 0.633 0.847 0.963
Au 0.285 0.153 0.120
Rb has 10 to 13 H at 2.87–3.50 Å; Au has 2 H at 1.64 Å; H–H contacts of 0.75 Å.

The lowest states of the two searches for Rb2H3Au, in the potential:
group    atoms  Å³/atom  meV/atom
P-1         24    22.61       0.0
P1          24    22.74       5.1
P21         24    22.81       5.5
P1          24    22.50       6.3
P1          48    21.36       6.5
P21/c       48    21.45       6.7
Pc          48    21.45       6.7
P212121     24    20.71       6.8
P212121     24    20.73       6.8
P21         48    21.41       7.0
P1          48    21.57       7.3
P-1         48    21.75       7.6

The lowest of them:
P-1; a 5.794, b 9.179, c 10.495, α 102.6, β 94.7, γ 90.0
Rb 2i 0.214 0.041 0.148
Rb 2i 0.213 0.533 0.147
Rb 2i 0.261 0.893 0.583
Rb 2i 0.266 0.397 0.579
H 2i 0.300 0.039 0.872
H 2i 0.087 0.745 0.977
H 2i 0.488 0.692 0.770
H 2i 0.301 0.396 0.870
H 2i 0.762 0.898 0.581
H 2i 0.231 0.607 0.416
Au 2i 0.293 0.719 0.877
Au 2i 0.303 0.219 0.874
Rb has 6 or 7 H at 2.75–3.19 Å; Au has 2 H at 1.64 Å.

The lowest states of the two searches for MgH3Au, in the potential:
group  atoms  Å³/atom  meV/atom
P1        40    14.59       0.0
P1        40    13.92       3.1
P1        40    14.63       3.4
P1        40    13.68       3.5
P1        40    13.94       5.5
P1        40    14.61       6.0
P1        30    13.20      35.7
P1        60    13.26      35.9
P1        60    13.43      42.6
P1        60    13.38      43.1
P1        60    13.27      44.4
P1        60    13.30      45.9

The lowest of them:
P1; a 3.833, b 6.180, c 24.782, α 85.8, β 85.7, γ 90.0
Mg 0.111 0.666 0.434
Mg 0.761 0.235 0.124
Mg 0.833 0.529 0.979
Mg 0.765 0.742 0.116
Mg 0.705 0.695 0.238
Mg 0.107 0.166 0.439
Mg 0.830 0.029 0.981
Mg 0.175 0.967 0.300
H 0.618 0.671 0.420
H 0.324 0.525 0.996
H 0.384 0.631 0.868
H 0.852 0.287 0.942
H 0.006 0.308 0.773
H 0.479 0.628 0.571
H 0.537 0.681 0.680
H 0.661 0.626 0.558
H 0.875 0.392 0.766
H 0.551 0.074 0.548
H 0.292 0.104 0.863
H 0.090 0.901 0.474
H 0.615 0.180 0.422
H 0.851 0.792 0.942
H 0.463 0.062 0.852
H 0.322 0.022 0.997
H 0.962 0.821 0.791
H 0.920 0.115 0.642
H 0.548 0.194 0.547
H 0.051 0.090 0.662
H 0.861 0.871 0.769
H 0.391 0.646 0.700
H 0.402 0.513 0.864
H 0.090 0.410 0.474
Au 0.290 0.497 0.065
Au 0.178 0.458 0.294
Au 0.651 0.692 0.349
Au 0.289 0.012 0.066
Au 0.234 0.964 0.180
Au 0.235 0.484 0.176
Au 0.704 0.200 0.240
Au 0.649 0.192 0.353
Mg has 1 to 5 H at 1.79–4.50 Å; Au has 1 or 5 H at 1.70–4.52 Å; H–H contacts of 0.74 Å.

The lowest states of the two searches for RbMgH4Au, in the potential:
group  atoms  Å³/atom  meV/atom
P1        14    15.59       0.0
P1        14    15.90       0.9
P1        14    15.96       0.9
P1        28    15.66       1.2
P1        28    16.22       1.2
P1        28    15.65       1.4
Pmma      14    14.55       5.2
P-1       14    16.16       9.3
P-1       14    17.08      10.1
P-1       14    17.14      10.2
P-1       28    16.19      10.2
Pmc21     14    15.31      10.2

The lowest of them:
P1; a 5.054, b 6.434, c 7.257, α 100.5, β 99.5, γ 105.2
Rb 0.689 0.788 0.248
Rb 0.144 0.253 0.943
Mg 0.511 0.289 0.526
Mg 0.366 0.763 0.680
H 0.138 0.592 0.312
H 0.049 0.187 0.527
H 0.946 0.801 0.611
H 0.712 0.861 0.893
H 0.463 0.011 0.578
H 0.689 0.435 0.837
H 0.195 0.746 0.931
H 0.655 0.275 0.288
Au 0.855 0.664 0.774
Au 0.032 0.386 0.415
Rb has 8 or 9 H at 2.71–3.33 Å; Mg has 3 or 4 H at 1.86–2.21 Å; Au has 3 or 4 H at 1.65–1.86 Å.

The lowest states of the two searches for KMgH4Au, in the potential:
group  atoms  Å³/atom  meV/atom
Pmma      14    13.63       0.0
C2/m      28    14.12       4.5
Cm        28    14.20       7.1
Cmmm      28    14.19       7.1
Pm        28    14.55       7.4
C2/m      28    14.28       7.8
P-1       56    15.19       8.8
P1        28    15.16       9.8
C2/c      28    15.14       9.9
P1        42    15.15      10.2
P1        56    15.22      10.4
P1        42    15.14      10.6

The lowest of them:
Pmma; a 5.995, b 3.846, c 8.278, α 90.0, β 90.0, γ 90.0
K 2e 0.750 0.000 0.180
Mg 2f 0.250 0.500 0.161
H 4j 0.984 0.500 0.304
H 2e 0.750 0.000 0.845
H 2b 0.000 0.500 0.000
Au 2d 0.000 0.500 0.500
K has 11 H at 2.59–3.00 Å; Mg has 6 H at 1.92–2.01 Å; Au has 2 H at 1.63 Å.

The lowest states of the two searches for RbMg2H6Au, in the potential:
group  atoms  Å³/atom  meV/atom
P-1       20    14.91       0.0
P-1       20    14.91       0.0
P-1       40    14.94       7.7
P-1       60    14.95       8.7
P-1       20    15.66       8.8
P1        60    15.04       9.8
P1        20    14.70      10.0
P1        60    15.04      10.3
P-1       60    15.03      10.3
P-1       20    14.51      10.4
P1        60    14.97      11.8
P1        20    14.44      12.1

The lowest of them:
P-1; a 5.106, b 6.148, c 9.791, α 86.9, β 88.9, γ 76.3
Rb 2i 0.598 0.730 0.164
Mg 2i 0.282 0.388 0.458
Mg 2i 0.163 0.834 0.601
H 2i 0.375 0.681 0.440
H 2i 0.168 0.117 0.511
H 2i 0.048 0.987 0.247
H 2i 0.500 0.736 0.687
H 2i 0.079 0.533 0.618
H 2i 0.152 0.661 0.015
Au 2i 0.056 0.837 0.886
Rb has 8 H at 2.85–3.28 Å; Mg has 6 H at 1.87–2.04 Å; Au has 2 H at 1.62–1.66 Å.

The lowest states of the two searches for Rb2MgH5Au, in the potential:
group  atoms  Å³/atom  meV/atom
Pmc21     18    16.31       0.0
Pmc21     18    16.32       0.0
P21/m     18    18.32       1.1
P21       18    18.33       1.1
P2/m      18    16.42       6.6
P2/m      18    16.41       6.6
Pm        36    16.39       8.7
Pm        36    16.40       8.7
Pm        18    16.38      10.2
Pm        18    16.40      10.3
C2/m      18    18.18      12.2
C2/m      18    18.17      12.2

The lowest of them:
Pmc21; a 3.928, b 12.293, c 6.082, α 90.0, β 90.0, γ 90.0
Rb 2b 0.500 0.132 0.073
Rb 2b 0.500 0.628 0.975
Mg 2a 0.000 0.895 0.052
H 2a 0.000 0.219 0.353
H 2a 0.000 0.258 0.795
H 2b 0.500 0.109 0.582
H 2a 0.000 0.466 0.133
H 2a 0.000 0.989 0.321
Au 2a 0.000 0.362 0.966
Rb has 9 or 11 H at 2.82–3.30 Å; Mg has 5 H at 1.85–2.01 Å; Au has 2 H at 1.63–1.65 Å.

The lowest states of the two searches for Rb2Mg3H9Au, in the potential:
group  atoms  Å³/atom  meV/atom
P-1       30    17.07       0.0
P1        30    17.55       2.0
P21/c     60    13.74       3.1
P21/c     60    13.74       3.1
P-1       30    13.71       3.3
P21       30    13.71       3.4
P21/c     60    13.73       3.4
P1        30    17.10       3.9
P1        30    17.30       5.1
P-1       60    13.73       7.0
P1        15    13.87       7.2
P1        15    13.87       7.2

The lowest of them:
P-1; a 5.852, b 8.886, c 10.754, α 89.6, β 75.8, γ 71.3
Rb 2i 0.786 0.104 0.733
Rb 2i 0.862 0.388 0.366
Mg 2i 0.750 0.499 0.998
Mg 2i 0.878 0.802 0.945
Mg 2i 0.396 0.795 0.912
H 2i 0.613 0.725 0.045
H 2i 0.022 0.558 0.892
H 2i 0.859 0.882 0.508
H 2i 0.260 0.990 0.001
H 2i 0.161 0.819 0.815
H 2i 0.524 0.552 0.885
H 2i 0.484 0.706 0.442
H 2i 0.699 0.813 0.814
H 2i 0.126 0.727 0.047
Au 2i 0.667 0.798 0.476
Rb has 6 or 8 H at 2.75–3.06 Å; Mg has 6 H at 1.80–2.11 Å; Au has 2 H at 1.63–1.64 Å.

The lowest states of the two searches for KRb4Mg5H15, in the potential:
group   atoms  Å³/atom  meV/atom
P4/mmm     50    13.19       0.0
P4/mmm     25    13.19       0.0
P4/mmm     25    13.19       0.0
P4/mmm     50    13.20       0.0
Pmmm       50    13.19       0.1
Cmmm       50    13.19       0.1
P2/m       50    13.19       0.2
P2/m       50    13.19       0.2
P2/m       50    13.19       0.2
Cmmm       50    13.19       0.2
Pmmm       50    13.19       0.2
P4/m       25    13.19       0.2

The lowest of them:
P4/mmm; a 4.041, b 4.041, c 40.401, α 90.0, β 90.0, γ 90.0
K 2h 0.500 0.500 0.548
Rb 2h 0.500 0.500 0.050
Rb 2h 0.500 0.500 0.151
Rb 2h 0.500 0.500 0.252
Rb 2h 0.500 0.500 0.353
Mg 2g 0.000 0.000 0.403
Mg 1a 0.000 0.000 0.000
Mg 2g 0.000 0.000 0.101
Mg 2g 0.000 0.000 0.201
Mg 2g 0.000 0.000 0.302
Mg 1b 0.000 0.000 0.500
H 2g 0.000 0.000 0.950
H 2g 0.000 0.000 0.151
H 2g 0.000 0.000 0.252
H 2g 0.000 0.000 0.353
H 4i 0.000 0.500 0.403
H 2f 0.000 0.500 0.000
H 4i 0.000 0.500 0.101
H 4i 0.000 0.500 0.202
H 4i 0.000 0.500 0.302
H 2g 0.000 0.000 0.452
H 2e 0.000 0.500 0.500
Rb has 12 H at 2.86–2.88 Å; K has 12 H at 2.81–2.86 Å; Mg has 6 H at 1.96–2.04 Å.
